# Phonons of BaO in DFT: Ba5Eu2Se4O16

Calculated with VASP (r²SCAN+rVV10) and phonopy.

## The displacements

| Run | Atom | Displacement (Å) | Energy above the undisplaced cell (meV) | Restoring force over displacement (eV/Å²) | Electronic steps |
| --- | --- | --- | --- | --- | --- |
| 1 | Ba 1 | 0.0107 −0.0160 0.0053 | 1.55 | 5.314 | 10 |
| 2 | O 21 | 0.0107 −0.0160 0.0053 | 1.14 | 3.256 | 12 |
| 3 | Ba 1 | −0.0107 0.0160 −0.0053 | 1.55 | 5.313 | 10 |
| 4 | O 21 | −0.0107 0.0160 −0.0053 | 1.14 | 3.256 | 12 |

## The run that the report quotes

```
DAV:   4    -0.775581947056E+03    0.25801E-01   -0.70503E-02  4792   0.111E+00    0.110E+00
DAV:   5    -0.775567884686E+03    0.14062E-01   -0.51501E-02  5160   0.661E-01    0.386E-01
DAV:   6    -0.775565051815E+03    0.28329E-02   -0.26959E-02  4904   0.435E-01    0.110E-01
DAV:   7    -0.775565064458E+03   -0.12643E-04   -0.18888E-03  4640   0.170E-01    0.667E-02
DAV:   8    -0.775565130943E+03   -0.66485E-04   -0.23517E-04  4952   0.528E-02    0.110E-02
DAV:   9    -0.775565132096E+03   -0.11528E-05   -0.35057E-05  4664   0.195E-02    0.109E-02
DAV:  10    -0.775565131755E+03    0.34065E-06   -0.21702E-06  2464   0.914E-03
   1 F= -.77556513E+03 E0= -.77556513E+03  d E =-.375598E-18
```

```
  FREE ENERGIE OF THE ION-ELECTRON SYSTEM (eV)
  ---------------------------------------------------
  free  energy   TOTEN  =      -775.56513176 eV

  energy  without entropy=     -775.56513176  energy(sigma->0) =     -775.56513176
 POSITION                                       TOTAL-FORCE (eV/Angst)
 -----------------------------------------------------------------------------------
      2.76105     -8.28314     -2.76105         0.001032     -0.002296     -0.001655
      2.76105     -5.52210     -0.00000        -0.005413      0.008027     -0.005301
      2.76105      2.76105     -8.28314        -0.005469      0.007995     -0.005399
      0.00000      0.00000     -2.76105         0.005034     -0.008134      0.001383
     -0.00000     -8.28314     -5.52210         0.005089     -0.002288      0.002364
      0.00000     -5.52210     -2.76105        -0.000030      0.003606      0.001769
      2.76105      0.00000      0.00000         0.002145     -0.007813      0.002933
     -0.00000     -2.76105     -5.52210        -0.003085      0.000252      0.002119
      2.76105     -2.76105     -2.76105        -0.002036      0.001492      0.005588
      5.52210     -2.76105      0.00000        -0.003104      0.003320     -0.001713
      0.00000      2.76105     -5.52210        -0.000035      0.001555     -0.006922
      2.76105      2.76105     -2.76105         0.004425      0.000814     -0.001525
      2.76105     -5.52210     -5.52210         0.004451      0.000794     -0.001504
      0.00000      0.00000     -8.28314        -0.003028      0.003378     -0.001708
      2.76105     -0.00000     -5.52210        -0.001994      0.001527      0.005481
      5.52210      0.00000     -2.76105        -0.003049      0.000309      0.002107
      8.28314      0.00000      0.00000         0.001087     -0.007956      0.002978
      2.76105      5.52210     -5.52210         0.001000     -0.002304     -0.001662
      5.52210      5.52210     -2.76105         0.004953     -0.004476      0.002289
      5.52210     -2.76105     -5.52210         0.004999     -0.008111      0.001804
      0.01069     -0.01604      0.00535        -0.056465      0.085418     -0.028463
      5.52210     -0.00000     -5.52210        -0.002699     -0.003337     -0.013450
      5.52210      2.76105     -2.76105         0.000853     -0.007907      0.000307
     -2.76105     -2.76105     -5.52210         0.011344      0.005417      0.013522
      8.28314      0.00000     -2.76105         0.011375      0.005258      0.013483
      2.76105      0.00000     -8.28314         0.022742     -0.021180     -0.000424
      0.00000     -2.76105     -2.76105        -0.002752     -0.003108     -0.013437
      2.76105     -2.76105      0.00000         0.023154     -0.021435     -0.000531
      0.00000     -5.52210     -5.52210         0.000913     -0.007855      0.000317
      2.76105     -5.52210     -2.76105         0.000035     -0.002855      0.000947
     -2.76105      0.00000     -8.28314        -0.011116      0.001113     -0.000759
      0.00000     -0.00000     -5.52210         0.000872      0.000646      0.002166
      5.52210     -5.52210     -0.00000        -0.002661     -0.015257      0.019491
      2.76105      0.00000     -2.76105         0.000430      0.005061     -0.008972
      5.52210      0.00000      0.00000         0.009186      0.001369     -0.000471
      2.76105     -2.76105     -5.52210         0.000643      0.005021     -0.009132
      5.52210     -2.76105     -2.76105         0.000882      0.000681      0.002030
      0.00000      2.76105     -8.28314        -0.002798     -0.015288      0.019736
      2.76105      2.76105     -5.52210         0.000050     -0.002842      0.000992
      8.28314     -2.76105      0.00000        -0.010961      0.001389     -0.000778
 -----------------------------------------------------------------------------------
    total drift:                                0.000434     -0.000445      0.000174
```

## Frequencies at the wave vectors that the supercell holds, in THz

(0.300, 0.350, 0.450): 1.82 2.23 4.24 5.73 6.35 11.23

(−0.400, −0.300, −0.100): 2.06 2.25 3.71 4.62 5.36 9.83

(0.000, −0.500, 0.500): 2.33 2.33 3.98 4.06 4.06 5.56

(0.200, 0.400, −0.200): 2.55 3.09 3.86 5.07 5.80 8.66

(−0.500, −0.250, 0.250): 2.93 3.44 3.44 5.22 5.22 8.02

Further known sources of error: the phonons' missing dipole–dipole term.
